# Charges and bonding: Mg5Zn8Sn5O4F28, polymorph S6

Calculated with VASP (r²SCAN+rVV10, r²SCAN and HSE06).

The nominal charges in Mg5Zn8Sn5O4F28 are Mg +2, Zn +2, Sn +2, O -2 and F -1.

Charges and bonding of Mg5Zn8Sn5O4F28 in polymorph S6
Structure: S6 (P1), 50 atoms
Method: Bader basins of the density in r²SCAN with rVV10, by critic2

Bader charges (e) and basin volumes (Å³), as each element's mean (± is the change with lighter settings and to HSE06, and at least 0.01)
Mg: +1.72 ± 0.01, nominal charge +2, volume 4.6
Zn: +1.46 ± 0.02, nominal charge +2, volume 9.4, sites from +1.38 to +1.51
Sn: +1.53 ± 0.03, nominal charge +2, volume 21.4, sites from +1.45 to +1.63
O: -1.30 ± 0.01, nominal charge -2, volume 13.2, sites from -1.33 to -1.26
F: -0.81 ± 0.01, nominal charge -1, volume 13.4, sites from -0.87 to -0.77
Nominal charges are assumed with the formula, for every polymorph alike, and need not be this structure's oxidation states

Hirshfeld charges (e), as each element's mean
Mg +0.26, Zn +0.47, Sn +0.45, O -0.35, F -0.21

Least density on the line between neighbours (e/Å³), as a mean, with their mean distance and the ELF there
Zn–O: 0.59 at 1.98 Å, ELF 0.20
Sn–O: 0.56 at 2.15 Å, ELF 0.26
Zn–F: 0.42 at 2.07 Å, ELF 0.10
Sn–F: 0.38 at 2.28 Å, ELF 0.14
Mg–O: 0.29 at 2.05 Å, ELF 0.63
Mg–F: 0.28 at 1.99 Å, ELF 0.49
Only the outer shell of Mg counts in this ELF, which raises it beside that element even where a bond is ionic. A high value there doesn't show covalent bonding.

Range of the smooth density's electrostatic energy at the nuclei, among each element's sites (eV; not core levels: no exchange, correlation or one-centre terms)
Mg 0.21, Zn 0.58, Sn 0.86, O 0.28, F 1.01

Wall time and hardware
Rough PBE steps, only to start the orbitals (for the charges), in VASP at 600 eV, 50 atoms of S6 (P1), 8 k-points, 244 bands: 406 s on 16 CPU cores (AMD EPYC)
r²SCAN+rVV10, self-consistent (for the charges), in VASP at 600 eV, 50 atoms of S6 (P1), 8 k-points, 244 bands: 528 s on 16 CPU cores (AMD EPYC)
r²SCAN+rVV10, ELF of converged orbitals (for the charges), in VASP at 600 eV, 50 atoms of S6 (P1), 8 k-points, 244 bands: 12 s on 16 CPU cores (AMD EPYC)
Rough PBE steps, only to start the orbitals (for the charges' error bars), in VASP at 500 eV, 50 atoms of S6 (P1), 2 k-points, 244 bands: 88 s on 16 CPU cores (AMD EPYC)
r²SCAN, self-consistent (for the charges' error bars), in VASP at 500 eV, 50 atoms of S6 (P1), 2 k-points, 244 bands: 112 s on 16 CPU cores (AMD EPYC)
HSE06, self-consistent from converged r²SCAN orbitals (for the charges' error bars), in VASP at 500 eV, 50 atoms of S6 (P1), 2 k-points, 216 bands: 836 s on 16 CPU cores (AMD EPYC)
Bader basins in critic2, 50 atoms of S6 (P1), grid 108×180×180: 12.2 s with 16 CPU threads (AMD EPYC)
Hirshfeld charges in critic2, 50 atoms of S6 (P1), grid 108×180×180: 20.5 s with 16 CPU threads (AMD EPYC)
